# Excerpts of the DFT runs: Mn2Zn3Cu2Ni2Cl18

Calculated with VASP (r²SCAN+rVV10).

The nominal charges in Mn2Zn3Cu2Ni2Cl18 are Mn +2, Zn +2, Cu +2, Ni +2 and Cl -1.

VASP, the last line of OSZICAR for every state that had DFT:
polymorph F2, state F2-1, 54 atoms: 1 F= -.48075326E+03 E0= -.48075326E+03  d E =-.631695E-23  mag=    32.0006
    E0 / atoms = -480.75326 / 54 = -8.90284 eV
polymorph F1, state F1-1, 54 atoms: 1 F= -.48074773E+03 E0= -.48074773E+03  d E =-.432280E-14  mag=    31.9995
    E0 / atoms = -480.74773 / 54 = -8.90274 eV
polymorph F2, state S469, 54 atoms: 1 F= -.48072693E+03 E0= -.48072693E+03  d E =-.170718E-50  mag=    31.9988
    E0 / atoms = -480.72693 / 54 = -8.90235 eV
polymorph F1, state F1-589, 54 atoms: 1 F= -.48065492E+03 E0= -.48065492E+03  d E =-.506912E-09  mag=    32.0031
    E0 / atoms = -480.65492 / 54 = -8.90102 eV
polymorph F2, state S1056, 54 atoms: 1 F= -.48062777E+03 E0= -.48062777E+03  d E =-.212214E-11  mag=    32.0013
    E0 / atoms = -480.62777 / 54 = -8.90051 eV
polymorph F3, state S1180, 54 atoms: 1 F= -.48062305E+03 E0= -.48062305E+03  d E =-.932639E-12  mag=    31.9982
    E0 / atoms = -480.62305 / 54 = -8.90043 eV
polymorph F1, state F1-1054, 54 atoms: 1 F= -.48061557E+03 E0= -.48061557E+03  d E =-.257063E-12  mag=    30.0000
    E0 / atoms = -480.61557 / 54 = -8.90029 eV
polymorph S1409, state S1409, 54 atoms: 1 F= -.48058831E+03 E0= -.48058831E+03  d E =-.225085E-11  mag=    31.9998
    E0 / atoms = -480.58831 / 54 = -8.89978 eV
polymorph S1409, state S1393, 54 atoms: 1 F= -.48058384E+03 E0= -.48058384E+03  d E =-.117294E-10  mag=    32.0003
    E0 / atoms = -480.58384 / 54 = -8.89970 eV
polymorph S1409, state S1534, 54 atoms: 1 F= -.48057954E+03 E0= -.48057954E+03  d E =-.205331E-11  mag=    31.9998
    E0 / atoms = -480.57954 / 54 = -8.89962 eV
polymorph F3, state F3-279, 54 atoms: 1 F= -.48054388E+03 E0= -.48054388E+03  d E =-.110350E-09  mag=    31.9993
    E0 / atoms = -480.54388 / 54 = -8.89896 eV
polymorph F2, state F2-932, 54 atoms: 1 F= -.48053191E+03 E0= -.48052745E+03  d E =-.891990E-02  mag=    31.9483
    E0 / atoms = -480.52745 / 54 = -8.89866 eV
polymorph S2152, state S2152, 54 atoms: 1 F= -.48052533E+03 E0= -.48052533E+03  d E =-.566588E-09  mag=    32.0004
    E0 / atoms = -480.52533 / 54 = -8.89862 eV
polymorph S1409, state S2285, 54 atoms: 1 F= -.48051949E+03 E0= -.48051949E+03  d E =-.167154E-14  mag=    31.9996
    E0 / atoms = -480.51949 / 54 = -8.89851 eV
polymorph S2313, state S2313, 54 atoms: 1 F= -.48051957E+03 E0= -.48051957E+03  d E =-.112864E-07  mag=    31.9995
    E0 / atoms = -480.51957 / 54 = -8.89851 eV
polymorph F3, state F3-898, 54 atoms: 1 F= -.48049380E+03 E0= -.48048852E+03  d E =-.105583E-01  mag=    31.9308
    E0 / atoms = -480.48852 / 54 = -8.89794 eV
polymorph F1, state F1-SQS, 54 atoms: 1 F= -.48044455E+03 E0= -.48044455E+03  d E =-.147249E-06  mag=    32.0157
    E0 / atoms = -480.44455 / 54 = -8.89712 eV
polymorph F3, state F3-1073, 54 atoms: 1 F= -.48044930E+03 E0= -.48043871E+03  d E =-.211855E-01  mag=    31.8571
    E0 / atoms = -480.43871 / 54 = -8.89701 eV
polymorph F1, state F1-1589, 54 atoms: 1 F= -.48035503E+03 E0= -.48034955E+03  d E =-.109663E-01  mag=    31.9351
    E0 / atoms = -480.34955 / 54 = -8.89536 eV
polymorph S2873, state S2873, 27 atoms: 1 F= -.23988027E+03 E0= -.23987912E+03  d E =-.230439E-02  mag=    15.9411
    E0 / atoms = -239.87912 / 27 = -8.88441 eV
polymorph S2882, state S2882, 27 atoms: 1 F= -.23970874E+03 E0= -.23970874E+03  d E =-.148571E-07  mag=    15.9994
    E0 / atoms = -239.70874 / 27 = -8.87810 eV
polymorph S2904, state S2904, 27 atoms: 1 F= -.23961120E+03 E0= -.23961120E+03  d E =-.153294E-12  mag=    16.0001
    E0 / atoms = -239.61120 / 27 = -8.87449 eV
The same for the competing phases that are in no reaction up to 1200 K:
Cl2Mn (a lone molecule), 3 atoms: 1 F= -.30214099E+02 E0= -.30214099E+02  d E =-.198944E-21  mag=     5.0000
    E0 / atoms = -30.21410 / 3 = -10.07137 eV
ClCu (a lone molecule), 2 atoms: 1 F= -.14754156E+02 E0= -.14754156E+02  d E =-.369087E-16
    E0 / atoms = -14.75416 / 2 = -7.37708 eV
Cl2Ni (a lone molecule), 3 atoms: 1 F= -.24382563E+02 E0= -.24382563E+02  d E =-.224427E-27  mag=     2.0000
    E0 / atoms = -24.38256 / 3 = -8.12752 eV

VASP's OSZICAR for state S469:
       N       E                     dE             d eps       ncg     rms          rms(c)
DAV:   1     0.982076551273E+04    0.98208E+04   -0.19572E+05 27495   0.250E+03
DAV:   2     0.233946215881E+04   -0.74813E+04   -0.65915E+04 29490   0.930E+02
DAV:   3     0.101303890178E+02   -0.23293E+04   -0.20967E+04 35535   0.514E+02
DAV:   4    -0.532104567104E+03   -0.54223E+03   -0.49664E+03 35940   0.300E+02
DAV:   5    -0.622189137755E+03   -0.90085E+02   -0.87101E+02 35910   0.169E+02
DAV:   6    -0.640650649619E+03   -0.18462E+02   -0.18060E+02 36000   0.728E+01    0.768E+01
DAV:   7    -0.514327407092E+03    0.12632E+03   -0.56258E+02 33270   0.227E+02    0.773E+01
DAV:   8    -0.476457197599E+03    0.37870E+02   -0.75382E+01 32610   0.171E+02    0.489E+01
DAV:   9    -0.477619437864E+03   -0.11622E+01   -0.79535E+01 35220   0.109E+02    0.355E+01
DAV:  10    -0.478269304286E+03   -0.64987E+00   -0.19692E+01 34395   0.368E+01    0.246E+01
DAV:  11    -0.478774463989E+03   -0.50516E+00   -0.94643E+00 34740   0.332E+01    0.196E+01
DAV:  12    -0.480253427853E+03   -0.14790E+01   -0.30005E+00 35505   0.205E+01    0.155E+01
DAV:  13    -0.480338227606E+03   -0.84800E-01   -0.30709E+00 33435   0.297E+01    0.998E+00
DAV:  14    -0.480609384307E+03   -0.27116E+00   -0.26764E+00 35790   0.811E+00    0.699E+00
DAV:  15    -0.480769119849E+03   -0.15974E+00   -0.42458E-01 34455   0.136E+01    0.437E+00
DAV:  16    -0.480745617751E+03    0.23502E-01   -0.19353E-01 35475   0.102E+01    0.263E+00
DAV:  17    -0.480728044937E+03    0.17573E-01   -0.13026E-01 35595   0.738E+00    0.154E+00
DAV:  18    -0.480729679259E+03   -0.16343E-02   -0.13006E-01 35325   0.278E+00    0.982E-01
DAV:  19    -0.480734162248E+03   -0.44830E-02   -0.28027E-02 35010   0.133E+00    0.599E-01
DAV:  20    -0.480732561968E+03    0.16003E-02   -0.69596E-03 35250   0.833E-01    0.495E-01
DAV:  21    -0.480730825398E+03    0.17366E-02   -0.32579E-03 35775   0.114E+00    0.345E-01
DAV:  22    -0.480729023964E+03    0.18014E-02   -0.18585E-03 34920   0.141E+00    0.237E-01
DAV:  23    -0.480728399988E+03    0.62398E-03   -0.28087E-03 35760   0.716E-01    0.181E-01
DAV:  24    -0.480728099698E+03    0.30029E-03   -0.12340E-03 35400   0.298E-01    0.148E-01
DAV:  25    -0.480727673590E+03    0.42611E-03   -0.13877E-04 26460   0.370E-01    0.107E-01
DAV:  26    -0.480727041579E+03    0.63201E-03   -0.22683E-04 29865   0.766E-01    0.484E-02
DAV:  27    -0.480726970060E+03    0.71519E-04   -0.70998E-04 32715   0.229E-01    0.437E-02
DAV:  28    -0.480726965823E+03    0.42372E-05   -0.31159E-04 32355   0.143E-01    0.480E-02
DAV:  29    -0.480726912589E+03    0.53234E-04   -0.19780E-05 19005   0.271E-01    0.279E-02
DAV:  30    -0.480726909696E+03    0.28937E-05   -0.36176E-05 20070   0.175E-01
   1 F= -.48072691E+03 E0= -.48072691E+03  d E =-.913385E-18  mag=    31.9995

VASP's OUTCAR for state S469, positions and forces, with the atoms in the order Cl Cl Cl Cl Cl Cl Cl Cl Cl Cl Cl Cl Cl Cl Cl Cl Cl Cl Cl Cl Cl Cl Cl Cl Cl Cl Cl Cl Cl Cl Cl Cl Cl Cl Cl Cl Mn Mn Mn Mn Ni Ni Ni Ni Cu Cu Cu Cu Zn Zn Zn Zn Zn Zn:
 POSITION                                       TOTAL-FORCE (eV/Angst)
 -----------------------------------------------------------------------------------
      9.09928     13.24765     12.41066         0.002442     -0.001720     -0.004648
      7.25313     11.37027      7.85787        -0.002691      0.006664      0.009336
      6.07141     14.73632     13.23889         0.003167     -0.005117     -0.003591
      6.03992     11.75184     11.57242        -0.000141      0.001700      0.001608
      5.03094     11.95129     14.74607         0.000669      0.003287     -0.008887
      4.09802     12.91482      8.73299         0.000592      0.007050      0.010693
      3.91182      5.93283     14.87072        -0.001621     -0.007070     -0.011454
      1.91454      4.16413     10.46643         0.000768      0.003491      0.001189
      5.88528      5.49783      8.05919        -0.000141     -0.002983      0.013502
      6.91043      4.39624     14.10547        -0.000085     -0.003988     -0.007924
      4.88608      2.66910      9.63667        -0.000042      0.002394      0.009121
      4.91146      5.66105     11.29134        -0.000675     -0.000322      0.000852
      6.03971      8.68048      9.80436         0.000267     -0.007786      0.006014
      5.00023      8.89199     13.07660        -0.005124     -0.000313     -0.013675
      2.89053     10.21843     10.67429         0.002227     -0.007451      0.005851
      2.92029      6.99069      8.88977         0.002161     -0.001453      0.010083
      8.04564      7.33764     12.22945        -0.000697      0.001104     -0.005606
      8.08937     10.44985     13.90008         0.001695      0.005688     -0.007857
      8.29939     11.13609      4.63147        -0.000535      0.001583      0.000256
      6.46774      9.87041      0.37715         0.001039      0.000435     -0.018145
      5.14276     12.69636      5.46290         0.004537      0.002652      0.010066
      5.14767      9.61496      3.81021         0.001257      0.002545     -0.003882
      4.10286      9.83594      6.97585        -0.000050      0.001634      0.012967
      3.28524     11.46261      1.24567         0.001278     -0.003559     -0.010520
      2.89346      3.99924      7.23544        -0.000961      0.000690      0.012497
      0.76883      2.42110      2.89228         0.010588     -0.000994     -0.003847
      5.47592      3.75829      0.49959        -0.009544      0.003944     -0.006248
      5.98944      2.31400      6.29842         0.001581      0.006688      0.012632
      3.94164      0.98442      2.13094         0.002988     -0.000496     -0.009034
      3.86385      3.88878      3.72098         0.013616     -0.005581     -0.000734
      5.40992      6.66293      2.10224        -0.001416      0.005005     -0.006877
      4.09945      6.86675      5.24882        -0.002747      0.001454      0.011449
      2.08867      8.10062      3.02198         0.000538      0.013047     -0.008030
      2.35239      5.22953      1.31798        -0.009525      0.001460     -0.011241
      7.02074      5.32090      4.52967        -0.000564     -0.002490      0.000881
      7.25784      8.33723      6.11686        -0.002262      0.000791      0.010456
      6.20687     13.63491      7.53830        -0.001741     -0.004919     -0.009537
      7.00077      3.27231      8.39932         0.001192     -0.005653     -0.003450
      7.02990      6.38972     10.12260        -0.003102      0.009670      0.010985
      3.92989      7.95548     10.99446        -0.003177      0.008015      0.012977
      7.06283     12.59100     13.57608         0.001383     -0.010540      0.002538
      3.90176      4.82870      9.26192        -0.000341      0.006482      0.019361
      6.20954      7.49249      4.14190        -0.000547     -0.024677     -0.014480
      3.08998      9.00771      4.98178        -0.003757      0.014642      0.002019
      6.24433      1.62966      0.88104         0.003028      0.001083     -0.001908
      3.12099      3.09000      1.69703         0.000199      0.001446     -0.002516
      6.22444      4.55821      2.51937        -0.000330     -0.010204     -0.006218
      3.10198      6.02061      3.32901         0.001318     -0.012079     -0.009937
      3.94416     14.09811     14.41517         0.000145     -0.008872     -0.004808
      7.05786      9.55026     11.86635         0.000290      0.002872      0.020681
      3.94911     11.06003     12.71998        -0.003303      0.007080      0.014526
      6.20449     10.52426      5.81561        -0.001675      0.007880     -0.009078
      3.09019     12.04042      6.67425        -0.006210     -0.000854     -0.018765
      3.14320      0.14723      0.05283         0.004038     -0.003358      0.000356
 -----------------------------------------------------------------------------------
    total drift:                               -0.022004     -0.006984     -0.012495
